# The study of a defect in HSE06 for F1-1: LiInAgAuI6

Its self-consistent runs, the preliminary ones and those for corrections included. Energies and band edges depend on the cutoff and k-points, and different programs and functionals share no zero. A gap that is reported also takes in k-points off these meshes
| Program | Functional | Cutoff (eV) | Cell | Å³/atom | k-points | Energy (eV) | Band edges on its mesh (eV) | Pressure (GPa) | Largest force (eV/Å) |
| --- | --- | --- | --- | --- | --- | --- | --- | --- | --- |
| Our DFT code | r2scan+rvv10 | 500 | Li2Ag2Au2In2I12 | 37.026 | 7 | −143477.96490 | 4.8692 6.9580 | −0.126 | 0.0210 |
| Our DFT code | r2scan+rvv10 | 500 | Li2Ag2Au2In2I12 | 36.749 | 7 | −143477.96746 | 4.9585 7.0542 | −0.001 | 0.0005 |
| Our DFT code | r2scan+rvv10 | 500 | Li2Ag2Au2In2I12 | 36.749 | 31 | −143477.96835 | 4.9584 7.0542 | −0.001 | 0.0011 |
| Our DFT code | r2scan (the frozen core as stored) | 500 | Li2Ag2Au2In2I12 | 36.749 | 10 | −143517.31485 | 4.9744 7.0926 | 0.749 | 0.0310 |
| Our DFT code | r2scan (the frozen core as stored) | 500 | Li2Ag2Au2In2I12 | 36.749 | 31 | −143517.31586 | 4.9743 7.0926 | 0.748 | 0.0309 |
| Our DFT code | r2scan (the frozen core as stored) | 500 | Li2Ag2Au2In2I12 | 36.749 | 31 | −143517.31586 | 4.9743 7.0926 |  |  |
| Our DFT code | hse06 (the frozen core as stored) | 500 | Li2Ag2Au2In2I12 | 36.749 | 5 | −143327.73442 | 4.4665 7.2709 |  |  |
| Our DFT code | r2scan (the frozen core as stored) | 500 | Li2Ag2Au2In2I12 | 36.749 | 16 | −143517.31584 | 4.9415 7.0926 | 0.748 | 0.0309 |
| VASP | r2scan | 330 | Li2Ag2Au2In2I12 | 36.749 | 16 | −500.64777 |  | 0.577 | 0.0406 |
| VASP | r2scan+rvv10 | 330 | Li2Ag2Au2In2I12 | 36.749 | 16 | −495.55486 |  | −0.044 | 0.0221 |
| Our DFT code | r2scan | 500 | Li2Ag2Au2In2I12 | 36.749 | 10 | −143517.33190 | 4.9745 7.0946 | 0.750 | 0.0312 |
| Our DFT code | r2scan | 500 | Li2Ag2Au2In2I12 | 36.749 | 31 | −143517.33291 | 4.9744 7.0946 | 0.749 | 0.0311 |
| Our DFT code | r2scan | 500 | Li2Ag2Au2In2I12 | 36.749 | 10 | −143517.33190 | 4.9745 7.0946 |  |  |
| Our DFT code | r2scan | 500 | Li2Ag2Au2In2I12 | 36.749 | 13 | −143517.33276 | 4.9744 7.0946 |  |  |

Its other runs
| Program | Run | Functional | Cutoff or basis | Atoms | k-mesh | Charge | Energy (eV) | Levels round the gap (eV) |
| --- | --- | --- | --- | --- | --- | --- | --- | --- |
| VASP | supercell | pbesol | 300 eV | 60 | one point |  | −164.08210 | 2.017 2.115 4.068 4.094 |
| VASP | supercell | pbesol | 300 eV | 59 | one point | -1 | −157.07463 | 2.039 2.155 3.963 4.002 |
| VASP | supercell | pbesol | 300 eV | 59 | one point | -1 | −157.09287 | 1.901 1.979 4.046 4.055 |
| VASP | supercell | pbesol | 300 eV | 59 | one point | +1 | −160.94898 | 1.815 1.839 1.888 4.080 |
| VASP | supercell | pbesol | 300 eV | 59 | one point | +1 | −160.94733 | 1.818 1.842 1.890 4.085 |
| VASP | supercell | pbesol | 300 eV | 59 | one point | +1 | −160.95101 | 1.815 1.843 1.898 4.093 |
| VASP | supercell | pbesol | 300 eV | 59 | one point |  | −159.05646 | 1.842 1.901 4.065 4.122; 1.833 1.873 1.944 4.069 |
| VASP | supercell | pbesol | 300 eV | 59 | one point |  | −159.05371 | 1.833 1.889 4.062 4.128; 1.824 1.863 1.931 4.066 |
| VASP | supercell | r2scan+rvv10 | 330 eV | 60 | one point |  | −1486.73172 | 1.993 2.087 4.473 4.474 |
| VASP | supercell | r2scan+rvv10 | 330 eV | 59 | one point | -1 | −1479.09762 | 1.875 1.951 4.452 4.468 |
| VASP | supercell distorted for a carrier | pbesol | 300 eV | 59 | one point | -1 | −157.00930 | 1.955 2.086 4.001 4.011 |
| VASP | supercell distorted for a carrier | pbesol | 300 eV | 59 | one point | -1 | −157.00029 | 1.955 2.079 3.997 4.019 |
| VASP | supercell distorted for a carrier | pbesol | 300 eV | 59 | one point | -1 | −156.31994 | 2.026 3.071 4.049 4.088 |
| VASP | supercell distorted for a carrier | r2scan+rvv10 | 330 eV | 59 | one point | -1 | −1478.35268 | 1.997 2.953 4.452 4.469 |
| VASP | supercell | pbesol | 300 eV | 59 | one point | -1 | −157.08939 | 1.907 1.989 4.046 4.057 |
| VASP | supercell | hse06 | 330 eV | 59 | one point | -1 | −170.75526 | 1.431 1.504 4.681 4.693 |
| VASP | supercell | hse06 | 330 eV | 60 | one point |  | −177.96365 | 1.543 1.647 4.685 4.704 |
| VASP | supercell | hse06 | 330 eV | 59 | one point |  | −172.45680 | 1.540 1.643 4.492 4.527; 1.540 1.643 2.214 4.526 |
